# The removal of an element for S123: Na3LiGa2Cu3Ag3I12

Its self-consistent runs, the preliminary ones and those for corrections included. Energies and band edges depend on the cutoff and k-points, and different programs and functionals share no zero
| Program | Functional | Cutoff (eV) | Cell | Å³/atom | k-points | Energy (eV) | Pressure (GPa) | Largest force (eV/Å) |
| --- | --- | --- | --- | --- | --- | --- | --- | --- |
| VASP | r2scan+rvv10 (spin) | 500 | Na6Ag6Cu6Ga4I24 | 32.279 | 5 | −847.65582 |  | 0.2055 |
| VASP | r2scan+rvv10 | 600 | Na6Ag6Cu6Ga4I24 | 31.460 | 10 | −848.05730 | −0.020 | 0.0056 |
| VASP | r2scan+rvv10 (spin) | 500 | Na6Ag6Cu6Ga4I24 | 31.129 | 5 | −846.85120 |  | 0.4892 |
| VASP | r2scan+rvv10 | 600 | Na6Ag6Cu6Ga4I24 | 31.132 | 6 | −847.47434 | 0.057 | 0.0222 |
| VASP | r2scan+rvv10 | 600 | Na6Ag6Cu6Ga4I24 | 31.281 | 10 | −847.47423 | −0.011 | 0.0073 |
| VASP | r2scan+rvv10 (spin) | 500 | Na6Ag6Cu6Ga4I24 | 31.460 | 7 | −847.92400 |  | 0.0205 |
| VASP | r2scan+rvv10 | 500 | Na6Ag6Cu6Ga4I24 | 31.460 | 7 | −847.92323 |  | 0.0186 |
| VASP | r2scan+rvv10 (spin) | 500 | Na6Ag6Cu6Ga4I24 | 31.460 | 7 | −847.92409 |  | 0.0203 |
| VASP | r2scan+rvv10 (spin) | 500 | Na6Ag6Cu6Ga4I24 | 31.460 | 7 | −847.92404 |  | 0.0200 |
| VASP | r2scan+rvv10 (spin) | 500 | Na6Ag6Cu6Ga4I24 | 31.460 | 7 | −847.92341 |  | 0.0205 |
| VASP | r2scan+rvv10 (spin) | 500 | Na6Ag6Cu6Ga4I24 | 31.460 | 7 | −847.92426 |  | 0.0203 |
| VASP | r2scan+rvv10 (spin) | 500 | Na6Ag6Cu6Ga4I24 | 31.460 | 7 | −847.92397 |  | 0.0208 |
| VASP | r2scan+rvv10 | 600 | Na6Ag6Cu6Ga4I24 | 31.456 | 21 | −848.05470 | 0.014 | 0.0151 |
| VASP | r2scan+rvv10 (spin) | 500 | Na6Ag6Cu6Ga4I24 | 31.281 | 7 | −847.33227 |  | 0.0168 |
| VASP | r2scan+rvv10 | 500 | Na6Ag6Cu6Ga4I24 | 31.281 | 7 | −847.32877 |  | 0.0134 |
| VASP | r2scan+rvv10 (spin) | 500 | Na6Ag6Cu6Ga4I24 | 31.281 | 7 | −847.33215 |  | 0.0162 |
| VASP | r2scan+rvv10 (spin) | 500 | Na6Ag6Cu6Ga4I24 | 31.281 | 7 | −847.32889 |  | 0.0131 |
| VASP | r2scan+rvv10 (spin) | 500 | Na6Ag6Cu6Ga4I24 | 31.281 | 7 | −847.33057 |  | 0.0133 |
| VASP | r2scan+rvv10 (spin) | 500 | Na6Ag6Cu6Ga4I24 | 31.281 | 7 | −847.33241 |  | 0.0168 |
| VASP | r2scan+rvv10 (spin) | 500 | Na6Ag6Cu6Ga4I24 | 31.281 | 7 | −847.33232 |  | 0.0181 |
| VASP | r2scan+rvv10 | 600 | Na6Ag6Cu6Ga4I24 | 31.241 | 21 | −847.46276 | 0.003 | 0.0102 |
| VASP | r2scan+rvv10 (spin) | 500 | Ag4I4 | 34.133 | 8 | −174.39023 |  | 0.0677 |
| VASP | r2scan+rvv10 | 600 | Ag4I4 | 32.146 | 4 | −174.52116 | 0.008 | 0.0123 |
| VASP | r2scan+rvv10 | 600 | Ag4I4 | 32.146 | 16 | −174.55678 | −0.097 | 0.0174 |
| VASP | r2scan+rvv10 (spin) | 500 | Na1I1 | 33.328 | 8 | −30.57455 |  | 0.0000 |
| VASP | r2scan+rvv10 | 600 | Na1I1 | 32.666 | 8 | −30.57721 | 0.014 | 0.0000 |
| VASP | r2scan+rvv10 | 600 | Na1I1 | 32.666 | 20 | −30.58270 | −0.016 | 0.0000 |
| VASP | r2scan+rvv10 (spin) | 500 | Ga1Ag1I4 | 40.594 | 6 | −129.92664 |  | 0.0459 |
| VASP | r2scan+rvv10 | 600 | Ga1Ag1I4 | 39.175 | 5 | −129.92891 | 0.012 | 0.0022 |
| VASP | r2scan+rvv10 | 600 | Ga1Ag1I4 | 39.175 | 21 | −129.97453 | −0.120 | 0.0319 |
| VASP | r2scan+rvv10 (spin) | 500 | Na6Ag6Cu6Ga4I24 | 34.348 | 4 | −847.16858 |  | 0.1615 |
| VASP | r2scan+rvv10 (spin) | 600 | Na6Ag6Cu6Ga4I24 | 31.654 | 6 | −847.96052 | −0.043 | 0.0208 |
| VASP | r2scan+rvv10 (spin) | 500 | Na6Ag6Cu6Ga4I24 | 31.241 | 5 | −847.34389 |  | 0.0275 |
| VASP | r2scan+rvv10 | 600 | Na6Ag6Cu6Ga4I24 | 31.232 | 6 | −847.47530 | −0.004 | 0.0113 |
| VASP | r2scan+rvv10 | 600 | Na3Ag3Cu3Ga2I12 | 31.241 | 36 | −423.73026 | 0.060 | 0.0080 |
| VASP | r2scan+rvv10 | 600 | Na3Ag3Cu3Ga2I12 | 31.241 | 36 | −423.73032 | −0.159 | 0.0096 |
